# A pull to the peak of the stress for F2-1: Be6Si2SeCl24

Its self-consistent runs, the preliminary ones and those for corrections included. Energies and band edges depend on the cutoff and k-points, and different programs and functionals share no zero. A gap that is reported also takes in k-points off these meshes
| Program | Functional | Cutoff (eV) | Cell | Å³/atom | k-points | Energy (eV) | Band edges on its mesh (eV) | Pressure (GPa) | Largest force (eV/Å) |
| --- | --- | --- | --- | --- | --- | --- | --- | --- | --- |
| Our DFT code | r2scan+rvv10 | 500 | Be6Si2Se1Cl24 | 24.176 | 10 | −33347.92653 | 1.0366 3.9222 | −0.000 | 0.0007 |
| Our DFT code | r2scan+rvv10 | 500 | Be6Si2Se1Cl24 | 24.176 | 36 | −33347.92653 | 1.0404 3.9222 | −0.000 | 0.0007 |
| Our DFT code | r2scan+rvv10 | 500 | Be6Si2Se1Cl24 | 24.282 | 13 | −33347.92215 | 0.9965 3.8820 | −0.015 | 0.0012 |
| Our DFT code | r2scan+rvv10 | 500 | Be6Si2Se1Cl24 | 24.525 | 13 | −33347.91899 | 0.9078 3.7888 | −0.113 | 0.0017 |
| Our DFT code | r2scan+rvv10 | 500 | Be6Si2Se1Cl24 | 24.525 | 13 | −33347.91626 | 0.9028 3.7902 | −0.181 | 0.0011 |
| Our DFT code | r2scan+rvv10 | 500 | Be6Si2Se1Cl24 | 24.280 | 13 | −33347.91725 | 1.0045 3.8834 | 0.025 | 0.0020 |
| Our DFT code | r2scan+rvv10 | 500 | Be6Si2Se1Cl24 | 24.280 | 13 | −33347.91677 | 0.9909 3.8860 | 0.022 | 0.0024 |
| Our DFT code | r2scan+rvv10 | 500 | Be6Si2Se1Cl24 | 24.280 | 13 | −33347.91893 | 1.0021 3.8914 | −0.028 | 0.0008 |
| Our DFT code | r2scan+rvv10 | 500 | Be6Si2Se1Cl24 | 24.334 | 13 | −33347.92273 | 0.9764 3.8598 | −0.050 | 0.0017 |
| Our DFT code | r2scan+rvv10 | 500 | Be6Si2Se1Cl24 | 24.795 | 13 | −33347.87359 | 0.8040 3.6798 | −0.145 | 0.0008 |
| Our DFT code | r2scan+rvv10 | 500 | Be6Si2Se1Cl24 | 24.838 | 13 | −33347.87371 | 0.7899 3.6654 | −0.164 | 0.0007 |
| Our DFT code | r2scan+rvv10 | 500 | Be6Si2Se1Cl24 | 25.490 | 13 | −33347.75184 | 0.5625 3.4293 | −0.223 | 0.0009 |
| Our DFT code | r2scan+rvv10 | 500 | Be6Si2Se1Cl24 | 25.540 | 13 | −33347.75220 | 0.5490 3.4157 | −0.242 | 0.0017 |
| Our DFT code | r2scan+rvv10 | 500 | Be6Si2Se1Cl24 | 26.223 | 13 | −33347.60395 | 0.3300 3.1873 | −0.254 | 0.0007 |
| Our DFT code | r2scan+rvv10 | 500 | Be6Si2Se1Cl24 | 26.258 | 13 | −33347.60483 | 0.3251 3.1822 | −0.265 | 0.0007 |
| Our DFT code | r2scan+rvv10 | 500 | Be6Si2Se1Cl24 | 26.250 | 13 | −33347.60491 | 0.3296 3.1880 | −0.261 | 0.0009 |
| Our DFT code | r2scan+rvv10 | 500 | Be6Si2Se1Cl24 | 26.942 | 13 | −33347.46907 | 0.1409 3.0042 | −0.212 | 0.0005 |
| Our DFT code | r2scan+rvv10 | 500 | Be6Si2Se1Cl24 | 26.876 | 13 | −33347.47824 | 0.1814 3.0501 | −0.176 | 0.0006 |
| Our DFT code | r2scan+rvv10 | 500 | Be6Si2Se1Cl24 | 26.799 | 13 | −33347.47985 | 0.2181 3.0886 | −0.149 | 0.0007 |
| Our DFT code | r2scan+rvv10 | 500 | Be6Si2Se1Cl24 | 26.802 | 13 | −33347.47988 | 0.2145 3.0836 | −0.153 | 0.0015 |
| Our DFT code | r2scan+rvv10 | 500 | Be6Si2Se1Cl24 | 25.897 | 13 | −33347.67962 | 0.4370 3.2996 | −0.258 | 0.0019 |
| Our DFT code | r2scan+rvv10 | 500 | Be6Si2Se1Cl24 | 26.598 | 13 | −33347.53172 | 0.2300 3.0864 | −0.253 | 0.0013 |
| Our DFT code | r2scan+rvv10 | 500 | Be6Si2Se1Cl24 | 26.588 | 13 | −33347.53194 | 0.2370 3.0956 | −0.244 | 0.0008 |
| Our DFT code | r2scan+rvv10 | 500 | Be6Si2Se1Cl24 | 26.581 | 13 | −33347.53223 | 0.2479 3.1094 | −0.230 | 0.0017 |
| Our DFT code | r2scan+rvv10 | 500 | Be6Si2Se1Cl24 | 26.573 | 13 | −33347.53228 | 0.2568 3.1211 | −0.221 | 0.0009 |
| Our DFT code | r2scan+rvv10 | 500 | Be6Si2Se1Cl24 | 26.578 | 13 | −33347.53230 | 0.2512 3.1139 | −0.228 | 0.0011 |
| Our DFT code | r2scan+rvv10 | 500 | Be6Si2Se1Cl24 | 26.415 | 13 | −33347.56776 | 0.2871 3.1453 | −0.253 | 0.0007 |
| Our DFT code | r2scan+rvv10 | 500 | Be6Si2Se1Cl24 | 26.418 | 13 | −33347.56793 | 0.2834 3.1406 | −0.256 | 0.0014 |
